# Charges and bonding: TlPd2Cl5, polymorph S17

Calculated with VASP (r²SCAN+rVV10, r²SCAN and HSE06).

The nominal charges in TlPd2Cl5 are Tl +1, Pd +2 and Cl -1.

Charges and bonding of TlPd2Cl5 in polymorph S17
Structure: S17 (P21), 16 atoms
Method: Bader basins of the density in r²SCAN with rVV10, by critic2

Bader charges (e) and basin volumes (Å³), as each element's mean (± is the change with lighter settings and to HSE06, and at least 0.01)
Tl: +0.77 ± 0.03, nominal charge +1, volume 31.1
Pd: +0.67 ± 0.01, nominal charge +2, volume 17.5, sites from +0.65 to +0.69
Cl: -0.42 ± 0.01, nominal charge -1, volume 26.2, sites from -0.51 to -0.34
Nominal charges are assumed with the formula, for every polymorph alike, and need not be this structure's oxidation states

Hirshfeld charges (e), as each element's mean
Tl +0.24, Pd +0.35, Cl -0.19

Least density on the line between neighbours (e/Å³), as a mean, with their mean distance and the ELF there
Pd–Cl: 0.60 at 2.31 Å, ELF 0.26
Tl–Cl: 0.10 at 3.28 Å, ELF 0.07
Tl–Pd: 0.10 at 3.36 Å, ELF 0.09

Range of the smooth density's electrostatic energy at the nuclei, among each element's sites (eV; not core levels: no exchange, correlation or one-centre terms)
Tl 0.00, Pd 0.16, Cl 1.05

Wall time and hardware
Rough PBE steps, only to start the orbitals (for the charges), in VASP at 600 eV, 16 atoms of S17 (P21), 14 k-points, 102 bands: 102 s on 16 CPU cores (Intel(R) Xeon(R) Processor)
r²SCAN+rVV10, self-consistent (for the charges), in VASP at 600 eV, 16 atoms of S17 (P21), 14 k-points, 102 bands: 157 s on 16 CPU cores (Intel(R) Xeon(R) Processor)
r²SCAN+rVV10, ELF of converged orbitals (for the charges), in VASP at 600 eV, 16 atoms of S17 (P21), 14 k-points, 104 bands: 6 s on 16 CPU cores (Intel(R) Xeon(R) Processor)
Rough PBE steps, only to start the orbitals (for the charges' error bars), in VASP at 500 eV, 16 atoms of S17 (P21), 8 k-points, 101 bands: 25 s on 16 CPU cores (AMD EPYC)
r²SCAN, self-consistent (for the charges' error bars), in VASP at 500 eV, 16 atoms of S17 (P21), 8 k-points, 101 bands: 37 s on 16 CPU cores (AMD EPYC)
HSE06, self-consistent from converged r²SCAN orbitals (for the charges' error bars), in VASP at 500 eV, 16 atoms of S17 (P21), 8 k-points, 94 bands: 742 s on 16 CPU cores (AMD EPYC)
Bader basins in critic2, 16 atoms of S17 (P21), grid 80×120×128: 4.0 s with 16 CPU threads (Intel(R) Xeon(R) Processor)
Hirshfeld charges in critic2, 16 atoms of S17 (P21), grid 80×120×128: 11.3 s with 16 CPU threads (Intel(R) Xeon(R) Processor)
